# Ordering by a cluster expansion and Monte Carlo: AlAg10B5Se6S8

DFT here is VASP in r²SCAN+rVV10.

## The cells

The lattice of AlAg10B5Se6S8 (F1), in its primitive cell (Å, degrees and fractional coordinates), with the shared sites' fillings B 0.833, Al 0.167; S 0.571, Se 0.429
P1; a 7.350, b 8.416, c 10.738, α 67.5, β 79.4, γ 75.5
S/Se 0.971 0.737 0.934
S/Se 0.541 0.216 0.347
S/Se 0.335 0.071 0.982
S/Se 0.612 0.222 0.650
S/Se 0.547 0.556 0.901
S/Se 0.027 0.462 0.794
S/Se 0.303 0.542 0.496
B/Al 0.405 0.266 0.515
Ag 0.525 0.958 0.290
Ag 0.375 0.828 0.573
Ag 0.543 0.248 0.974
B/Al 0.113 0.083 0.114
Ag 0.470 0.756 0.079
B/Al 0.186 0.695 0.345
Ag 0.992 0.158 0.809
S/Se 0.190 0.122 0.591
S/Se 0.732 0.728 0.571
S/Se 0.715 0.683 0.242
S/Se 0.171 0.618 0.203
S/Se 0.056 0.321 0.131
S/Se 0.148 0.942 0.315
S/Se 0.891 0.033 0.063
Ag 0.862 0.074 0.453
Ag 0.691 0.418 0.154
B/Al 0.005 0.493 0.963
Ag 0.791 0.440 0.466
B/Al 0.760 0.581 0.756
Ag 0.315 0.880 0.826
Ag 0.742 0.907 0.749
B/Al 0.934 0.769 0.117

The last line of VASP's OSZICAR on the fine mesh, in eV for the primitive cell
F1-1, 30 atoms: 1 F= -.38760850E+03 E0= -.38760850E+03  d E =-.210928E-43
F1-5, 30 atoms: 1 F= -.38749838E+03 E0= -.38749838E+03  d E =-.454094E-27
F1-32, 30 atoms: 1 F= -.38735324E+03 E0= -.38735324E+03  d E =-.675167E-73
O4, 30 atoms: 1 F= -.38716028E+03 E0= -.38716028E+03  d E =-.293727E-32
O5, 30 atoms: 1 F= -.38713207E+03 E0= -.38713207E+03  d E =-.144841E-16
F1-167, 30 atoms: 1 F= -.38710483E+03 E0= -.38710483E+03  d E =-.828638E-25
O7, 30 atoms: 1 F= -.38710302E+03 E0= -.38710302E+03  d E =-.108968E-52
O8, 30 atoms: 1 F= -.38706282E+03 E0= -.38706282E+03  d E =-.881825E-17
O9, 30 atoms: 1 F= -.38704567E+03 E0= -.38704567E+03  d E =-.254386E-17
O10, 30 atoms: 1 F= -.38693398E+03 E0= -.38693398E+03  d E =-.189295E-20
O11, 30 atoms: 1 F= -.38692188E+03 E0= -.38692188E+03  d E =-.192545E-18
O12, 30 atoms: 1 F= -.38690829E+03 E0= -.38690829E+03  d E =-.507300E-14
O13, 30 atoms: 1 F= -.38690092E+03 E0= -.38690092E+03  d E =-.188111E-24
O14, 30 atoms: 1 F= -.38687448E+03 E0= -.38687448E+03  d E =-.106008E-54
O15, 30 atoms: 1 F= -.38648807E+03 E0= -.38648807E+03  d E =-.515324E-35
F1-SQS, 30 atoms: 1 F= -.38615307E+03 E0= -.38615307E+03  d E =-.162661E-30
O17, 30 atoms: 1 F= -.38603867E+03 E0= -.38603867E+03  d E =-.426289E-15

Orderings in DFT, in meV per atom from the lowest. Those without an earlier name are named O with their rank
| Ordering | Atoms | Space group | Volume (Å³/atom) | Gap in r²SCAN+rVV10 (eV) | DFT | Predicted with it left out |
| --- | --- | --- | --- | --- | --- | --- |
| F1-1 | 30 | P1 | 19.73 | 1.214 | 0.00 | 1.86 |
| F1-5 | 30 | P1 | 19.72 | 1.237 | 3.67 | 4.03 |
| F1-32 | 30 | P1 | 19.57 | 1.306 | 8.51 | 12.84 |
| O4 | 30 | P1 | 19.64 | 1.299 | 14.94 | 13.08 |
| O5 | 30 | P1 | 19.69 | 1.217 | 15.88 | 14.59 |
| F1-167 | 30 | P1 | 19.77 | 1.248 | 16.79 | 15.41 |
| O7 | 30 | P1 | 19.60 | 1.279 | 16.85 | 18.11 |
| O8 | 30 | P1 | 19.86 | 1.300 | 18.19 | 16.78 |
| O9 | 30 | P1 | 19.88 | 1.244 | 18.76 | 17.77 |
| O10 | 30 | P1 | 19.72 | 1.152 | 22.48 | 21.61 |
| O11 | 30 | P1 | 19.69 | 1.198 | 22.89 | 20.63 |
| O12 | 30 | P1 | 19.75 | 1.321 | 23.34 | 25.41 |
| O13 | 30 | P1 | 19.82 | 1.249 | 23.59 | 24.12 |
| O14 | 30 | P1 | 19.48 | 1.310 | 24.47 | 24.73 |
| O15 | 30 | P1 | 19.59 | 1.224 | 37.35 | 32.82 |
| F1-SQS | 30 | P1 | 20.26 | 1.598 | 48.51 | 53.96 |
| O17 | 30 | P1 | 19.56 | 1.175 | 52.33 | 53.36 |

## The lowest new orderings as DFT relaxed them

O4: a 7.366, b 8.319, c 10.703, α 67.8, β 80.6, γ 76.9
Se 0.982 0.733 0.937
Se 0.573 0.203 0.338
Se 0.326 0.078 0.972
Se 0.616 0.236 0.676
Se 0.541 0.559 0.882
S 0.999 0.456 0.801
S 0.287 0.576 0.495
Al 0.390 0.279 0.521
Ag 0.516 0.946 0.278
Ag 0.382 0.833 0.565
Ag 0.584 0.208 0.010
B 0.107 0.082 0.116
Ag 0.454 0.742 0.076
B 0.190 0.714 0.338
Ag 0.957 0.151 0.805
S 0.165 0.108 0.595
Se 0.747 0.739 0.564
S 0.718 0.681 0.229
S 0.151 0.622 0.219
S 0.059 0.316 0.124
S 0.153 0.951 0.305
S 0.900 0.018 0.073
Ag 0.890 0.088 0.466
Ag 0.703 0.428 0.118
B 0.002 0.480 0.963
Ag 0.763 0.455 0.460
B 0.769 0.597 0.754
Ag 0.308 0.881 0.818
Ag 0.737 0.900 0.747
B 0.935 0.765 0.126
Energy 14.94 meV per atom.

O5: a 7.364, b 8.389, c 10.595, α 68.0, β 81.9, γ 77.2
S 0.971 0.731 0.941
Se 0.577 0.200 0.340
Se 0.326 0.074 0.972
Se 0.616 0.231 0.686
Se 0.534 0.556 0.880
S 0.992 0.472 0.801
S 0.280 0.567 0.498
Al 0.395 0.275 0.522
Ag 0.508 0.953 0.276
Ag 0.381 0.816 0.564
Ag 0.585 0.207 0.009
B 0.110 0.074 0.116
Ag 0.465 0.744 0.058
B 0.192 0.708 0.336
Ag 0.979 0.166 0.797
S 0.172 0.104 0.592
S 0.733 0.743 0.576
Se 0.718 0.678 0.238
S 0.166 0.628 0.205
Se 0.068 0.317 0.135
S 0.149 0.940 0.308
S 0.905 0.019 0.061
Ag 0.892 0.102 0.466
Ag 0.702 0.426 0.120
B 0.994 0.498 0.964
Ag 0.771 0.457 0.483
B 0.759 0.605 0.750
Ag 0.286 0.867 0.816
Ag 0.736 0.900 0.749
B 0.946 0.768 0.114
Energy 15.88 meV per atom.

O7: a 7.366, b 8.301, c 10.714, α 68.0, β 80.4, γ 76.3
S 0.981 0.722 0.950
Se 0.570 0.201 0.336
S 0.314 0.069 0.982
Se 0.603 0.234 0.684
Se 0.550 0.578 0.875
Se 0.029 0.466 0.790
S 0.299 0.582 0.488
Al 0.393 0.283 0.518
Ag 0.524 0.941 0.274
Ag 0.393 0.825 0.567
Ag 0.554 0.232 0.979
B 0.114 0.088 0.113
Ag 0.461 0.751 0.083
B 0.197 0.717 0.332
Ag 0.943 0.158 0.811
Se 0.150 0.108 0.593
S 0.748 0.740 0.568
S 0.726 0.662 0.236
S 0.160 0.617 0.218
S 0.057 0.320 0.127
S 0.158 0.953 0.301
Se 0.880 0.022 0.077
Ag 0.877 0.060 0.467
Ag 0.691 0.422 0.113
B 0.013 0.489 0.968
Ag 0.771 0.439 0.468
B 0.776 0.612 0.741
Ag 0.290 0.885 0.826
Ag 0.743 0.900 0.760
B 0.939 0.748 0.126
Energy 16.85 meV per atom.

O8: a 7.454, b 8.347, c 10.647, α 68.7, β 80.2, γ 75.7
S 0.978 0.718 0.946
S 0.578 0.195 0.341
Se 0.317 0.077 0.969
Se 0.618 0.228 0.680
S 0.560 0.574 0.884
S 0.996 0.458 0.805
Se 0.279 0.575 0.501
Al 0.411 0.268 0.515
Ag 0.511 0.965 0.270
Ag 0.406 0.810 0.564
Ag 0.552 0.254 0.968
B 0.101 0.091 0.113
Ag 0.460 0.753 0.078
B 0.189 0.723 0.327
Ag 0.970 0.152 0.804
Se 0.169 0.098 0.588
S 0.748 0.733 0.585
Se 0.719 0.665 0.244
S 0.163 0.625 0.208
S 0.044 0.322 0.127
S 0.150 0.957 0.299
Se 0.878 0.026 0.068
Ag 0.879 0.093 0.457
Ag 0.673 0.418 0.126
B 0.002 0.486 0.966
Ag 0.784 0.452 0.488
B 0.765 0.600 0.759
Ag 0.296 0.856 0.824
Ag 0.767 0.900 0.750
B 0.943 0.755 0.119
Energy 18.19 meV per atom.

O9: a 7.404, b 8.463, c 10.683, α 67.3, β 81.3, γ 75.3
Se 0.981 0.732 0.942
Se 0.553 0.217 0.331
Se 0.332 0.068 0.983
S 0.621 0.223 0.665
S 0.557 0.576 0.891
S 0.991 0.464 0.804
S 0.290 0.577 0.503
Al 0.397 0.286 0.521
Ag 0.521 0.950 0.281
Ag 0.372 0.829 0.571
Ag 0.503 0.322 0.861
B 0.107 0.086 0.119
Ag 0.471 0.740 0.102
B 0.200 0.713 0.341
Ag 0.964 0.157 0.812
Se 0.152 0.122 0.591
S 0.721 0.738 0.586
Se 0.738 0.658 0.261
S 0.174 0.625 0.217
S 0.066 0.316 0.128
S 0.155 0.948 0.309
Se 0.874 0.032 0.075
Ag 0.863 0.026 0.453
Ag 0.710 0.423 0.117
B 0.002 0.482 0.968
Ag 0.838 0.370 0.465
B 0.755 0.605 0.761
Ag 0.310 0.874 0.834
Ag 0.736 0.904 0.748
B 0.948 0.761 0.130
Energy 18.76 meV per atom.

O10: a 7.371, b 8.331, c 10.702, α 68.9, β 79.6, γ 76.0
S 0.978 0.722 0.945
Se 0.578 0.200 0.342
S 0.318 0.058 0.984
Se 0.620 0.234 0.678
S 0.556 0.585 0.876
S 0.999 0.459 0.802
S 0.297 0.583 0.499
Al 0.393 0.287 0.523
Ag 0.529 0.945 0.276
Ag 0.389 0.835 0.567
Ag 0.500 0.289 0.922
B 0.109 0.066 0.114
Ag 0.477 0.750 0.085
B 0.207 0.712 0.342
Ag 0.941 0.150 0.829
Se 0.151 0.114 0.603
Se 0.754 0.740 0.567
S 0.730 0.669 0.235
Se 0.177 0.599 0.218
Se 0.038 0.315 0.133
S 0.164 0.948 0.302
S 0.895 0.004 0.082
Ag 0.893 0.078 0.461
Ag 0.658 0.407 0.104
B 0.001 0.492 0.961
Ag 0.780 0.447 0.462
B 0.769 0.603 0.755
Ag 0.302 0.878 0.829
Ag 0.762 0.901 0.752
B 0.940 0.755 0.122
Energy 22.48 meV per atom.

O11: a 7.355, b 8.345, c 10.666, α 68.6, β 80.6, γ 76.6
S 0.982 0.720 0.944
Se 0.575 0.200 0.339
S 0.316 0.074 0.976
Se 0.612 0.230 0.683
Se 0.543 0.570 0.879
S 0.004 0.463 0.798
S 0.289 0.568 0.494
Al 0.392 0.272 0.523
Ag 0.532 0.939 0.276
Ag 0.383 0.825 0.565
Ag 0.549 0.227 0.001
B 0.113 0.093 0.105
Ag 0.461 0.759 0.078
B 0.194 0.704 0.337
Ag 0.960 0.158 0.800
S 0.169 0.103 0.599
Se 0.750 0.741 0.563
S 0.728 0.667 0.230
S 0.164 0.618 0.211
S 0.055 0.323 0.119
Se 0.155 0.955 0.310
Se 0.886 0.022 0.065
Ag 0.879 0.089 0.478
Ag 0.686 0.428 0.118
B 0.007 0.489 0.961
Ag 0.758 0.456 0.468
B 0.773 0.601 0.751
Ag 0.302 0.884 0.821
Ag 0.744 0.896 0.759
B 0.943 0.749 0.120
Energy 22.89 meV per atom.

O12: a 7.435, b 8.362, c 10.619, α 68.3, β 79.5, γ 76.2
S 0.980 0.721 0.944
S 0.565 0.193 0.336
Se 0.328 0.086 0.970
Se 0.629 0.225 0.668
Se 0.542 0.568 0.887
S 0.999 0.458 0.805
Se 0.288 0.572 0.497
Al 0.404 0.260 0.515
Ag 0.510 0.945 0.279
Ag 0.389 0.816 0.570
Ag 0.551 0.233 0.027
B 0.106 0.093 0.114
Ag 0.462 0.754 0.072
B 0.185 0.723 0.329
Ag 0.972 0.155 0.793
S 0.177 0.097 0.592
Se 0.753 0.733 0.566
S 0.722 0.680 0.230
S 0.156 0.628 0.209
S 0.052 0.323 0.128
S 0.144 0.957 0.302
Se 0.887 0.030 0.059
Ag 0.868 0.078 0.466
Ag 0.692 0.426 0.142
B 0.002 0.488 0.967
Ag 0.771 0.452 0.457
B 0.772 0.599 0.757
Ag 0.305 0.882 0.818
Ag 0.758 0.891 0.757
B 0.937 0.758 0.118
Energy 23.34 meV per atom.

O13: a 7.387, b 8.339, c 10.688, α 68.3, β 81.4, γ 77.1
Se 0.976 0.731 0.934
Se 0.590 0.194 0.346
Se 0.320 0.085 0.965
S 0.612 0.225 0.679
Se 0.535 0.557 0.881
S 0.987 0.451 0.801
Se 0.281 0.576 0.506
Al 0.406 0.267 0.528
Ag 0.514 0.952 0.277
Ag 0.393 0.833 0.566
Ag 0.585 0.205 0.007
B 0.106 0.086 0.111
Ag 0.463 0.755 0.068
B 0.193 0.721 0.330
Ag 0.944 0.151 0.796
S 0.174 0.105 0.594
S 0.741 0.734 0.579
Se 0.721 0.670 0.242
S 0.164 0.628 0.209
S 0.052 0.318 0.121
S 0.154 0.955 0.298
S 0.902 0.018 0.066
Ag 0.908 0.106 0.460
Ag 0.689 0.428 0.119
B 0.995 0.478 0.961
Ag 0.764 0.453 0.491
B 0.759 0.596 0.751
Ag 0.299 0.876 0.821
Ag 0.732 0.906 0.742
B 0.945 0.766 0.121
Energy 23.59 meV per atom.

O14: a 7.349, b 8.205, c 10.822, α 67.8, β 79.8, γ 76.4
S 0.972 0.729 0.947
Se 0.584 0.202 0.345
S 0.312 0.080 0.972
S 0.610 0.235 0.676
Se 0.543 0.565 0.877
Se 0.026 0.463 0.792
S 0.303 0.586 0.492
Al 0.405 0.282 0.527
Ag 0.526 0.945 0.282
Ag 0.378 0.829 0.572
Ag 0.572 0.199 0.002
B 0.111 0.085 0.107
Ag 0.468 0.763 0.071
B 0.207 0.716 0.335
Ag 0.917 0.156 0.816
Se 0.149 0.117 0.599
Se 0.748 0.740 0.560
S 0.720 0.673 0.231
Se 0.170 0.599 0.219
S 0.043 0.319 0.124
S 0.164 0.957 0.294
S 0.897 0.014 0.076
Ag 0.899 0.066 0.464
Ag 0.677 0.425 0.113
B 0.007 0.493 0.966
Ag 0.773 0.439 0.464
B 0.771 0.604 0.747
Ag 0.290 0.882 0.829
Ag 0.728 0.905 0.751
B 0.934 0.758 0.121
Energy 24.47 meV per atom.

O15: a 7.398, b 8.305, c 10.843, α 67.0, β 80.6, γ 73.8
S 0.979 0.729 0.920
Se 0.563 0.217 0.365
S 0.318 0.083 0.984
Se 0.563 0.232 0.675
Se 0.539 0.571 0.885
S 0.006 0.452 0.801
S 0.287 0.553 0.494
B 0.397 0.298 0.517
Ag 0.494 0.976 0.298
Ag 0.357 0.812 0.575
Ag 0.543 0.222 0.024
B 0.107 0.093 0.106
Ag 0.481 0.765 0.058
B 0.212 0.693 0.329
Ag 0.963 0.156 0.787
Se 0.176 0.152 0.568
Se 0.733 0.724 0.569
Se 0.691 0.666 0.271
S 0.214 0.597 0.207
S 0.051 0.327 0.122
S 0.149 0.937 0.298
S 0.894 0.061 0.044
Ag 0.893 0.034 0.463
Ag 0.685 0.418 0.134
B 0.009 0.490 0.955
Ag 0.823 0.388 0.500
B 0.768 0.591 0.758
Ag 0.331 0.922 0.803
Ag 0.740 0.902 0.740
Al 0.937 0.761 0.123
Energy 37.35 meV per atom.

O17: a 7.208, b 8.792, c 10.641, α 65.2, β 80.0, γ 73.8
Se 0.953 0.756 0.938
Se 0.496 0.249 0.331
S 0.358 0.052 0.960
S 0.618 0.203 0.627
Se 0.538 0.532 0.916
S 0.007 0.481 0.812
S 0.323 0.523 0.507
B 0.393 0.289 0.517
Ag 0.540 0.959 0.292
Ag 0.359 0.905 0.565
Ag 0.560 0.285 0.832
Al 0.126 0.072 0.121
Ag 0.474 0.738 0.104
B 0.198 0.683 0.362
Ag 0.018 0.179 0.812
S 0.173 0.180 0.582
Se 0.704 0.709 0.575
S 0.725 0.674 0.260
S 0.160 0.643 0.215
Se 0.108 0.334 0.147
S 0.157 0.905 0.355
Se 0.832 0.045 0.070
Ag 0.821 0.037 0.429
Ag 0.731 0.414 0.143
B 0.999 0.506 0.976
Ag 0.864 0.370 0.442
B 0.752 0.586 0.771
Ag 0.299 0.855 0.847
Ag 0.700 0.887 0.731
B 0.917 0.775 0.133
Energy 52.33 meV per atom.

## Every temperature

Canonical Monte Carlo (mchammer), cooling 16 boxes of 6×4×4 cells with 1920 shared sites, for about 222 kept sweeps at each temperature. Energies are from the lowest ordering in DFT, and ± is the standard error over the boxes. Vibrations are left out. The random limit has 55.08 meV per atom (± 2.51 over refits). That ± is of its height over the lowest ordering's fitted energy. The limit has an entropy of 0.4088 k per atom, from which the rest is integrated. Its error grows on cooling, and can take it below zero
| T (K) | Energy (meV/atom) | Heat capacity (k per shared site) | Entropy (k/atom) | Free energy (meV/atom) |
| --- | --- | --- | --- | --- |
| 40000 | 53.78 ± 0.03 | 0.001 ± 0.000 | 0.4086 | −1354.69 |
| 16000 | 51.21 ± 0.02 | 0.005 ± 0.000 | 0.4073 | −510.38 |
| 9000 | 47.63 ± 0.03 | 0.016 ± 0.001 | 0.4037 | −265.47 |
| 6000 | 43.43 ± 0.03 | 0.036 ± 0.001 | 0.3969 | −161.80 |
| 4000 | 37.32 ± 0.05 | 0.079 ± 0.003 | 0.3822 | −94.41 |
| 3000 | 31.57 ± 0.04 | 0.122 ± 0.003 | 0.3627 | −62.20 |
| 2400 | 26.78 ± 0.06 | 0.154 ± 0.006 | 0.3419 | −43.92 |
| 2000 | 22.73 ± 0.03 | 0.194 ± 0.008 | 0.3203 | −32.48 |
| 1700 | 19.21 ± 0.03 | 0.211 ± 0.005 | 0.2981 | −24.46 |
| 1541 | 17.21 ± 0.03 | 0.221 ± 0.005 | 0.2838 | −20.47 |
| 1482 | 16.45 ± 0.03 | 0.235 ± 0.007 | 0.2779 | −19.04 |
| 1450 | 15.96 ± 0.02 | 0.237 ± 0.005 | 0.2740 | −18.28 |
| 1363 | 14.78 ± 0.02 | 0.235 ± 0.004 | 0.2643 | −16.26 |
| 1304 | 13.96 ± 0.02 | 0.240 ± 0.005 | 0.2571 | −14.93 |
| 1245 | 13.10 ± 0.02 | 0.244 ± 0.004 | 0.2493 | −13.65 |
| 1200 | 12.43 ± 0.01 | 0.250 ± 0.004 | 0.2430 | −12.69 |
| 1126 | 11.40 ± 0.02 | 0.256 ± 0.005 | 0.2327 | −11.17 |
| 1050 | 10.29 ± 0.02 | 0.261 ± 0.005 | 0.2208 | −9.69 |
| 1008 | 9.66 ± 0.03 | 0.254 ± 0.006 | 0.2136 | −8.90 |
| 948 | 8.74 ± 0.02 | 0.252 ± 0.006 | 0.2028 | −7.82 |
| 900 | 8.00 ± 0.02 | 0.255 ± 0.005 | 0.1935 | −7.00 |
| 780 | 6.23 ± 0.02 | 0.234 ± 0.005 | 0.1689 | −5.12 |
| 680 | 4.87 ± 0.01 | 0.221 ± 0.008 | 0.1472 | −3.75 |
| 600 | 3.88 ± 0.02 | 0.211 ± 0.007 | 0.1291 | −2.80 |
| 520 | 2.97 ± 0.01 | 0.168 ± 0.009 | 0.1103 | −1.97 |
| 450 | 2.33 ± 0.01 | 0.149 ± 0.008 | 0.0949 | −1.35 |
| 390 | 1.91 ± 0.00 | 0.111 ± 0.006 | 0.0830 | −0.88 |
| 340 | 1.63 ± 0.01 | 0.081 ± 0.003 | 0.0742 | −0.54 |
| 300 | 1.46 ± 0.00 | 0.069 ± 0.003 | 0.0680 | −0.30 |
| 260 | 1.30 ± 0.00 | 0.065 ± 0.003 | 0.0614 | −0.07 |
| 225 | 1.17 ± 0.00 | 0.059 ± 0.002 | 0.0552 | 0.10 |
| 195 | 1.06 ± 0.00 | 0.066 ± 0.004 | 0.0490 | 0.24 |
| 170 | 0.96 ± 0.00 | 0.069 ± 0.004 | 0.0427 | 0.34 |
| 145 | 0.86 ± 0.00 | 0.064 ± 0.006 | 0.0348 | 0.42 |
| 125 | 0.78 ± 0.00 | 0.070 ± 0.005 | 0.0286 | 0.48 |
| 105 | 0.71 ± 0.00 | 0.056 ± 0.006 | 0.0206 | 0.52 |
| 90 | 0.66 ± 0.00 | 0.035 ± 0.005 | 0.0148 | 0.54 |
| 75 | 0.62 ± 0.00 | 0.017 ± 0.002 | 0.0093 | 0.56 |
| 62 | 0.60 ± 0.00 | 0.016 ± 0.006 | 0.0054 | 0.57 |
| 50 | 0.58 ± 0.00 | 0.004 ± 0.002 | 0.0018 | 0.57 |
| 40 | 0.58 ± 0.00 | 0.000 ± 0.000 | 0.0008 | 0.57 |

Order of B/Al in those boxes. α is the Warren–Cowley parameter of a shell, with its number of neighbours: negative where unlike neighbours are commoner than by chance. The strongest wave's share of the occupations' variance, and the correlation beyond a quarter of the box along each axis (a root mean square), are near 0 without long-range order. Both leave out the order that comes from each element's preference for kinds of site, which the next table has, so they are also 0 in a crystal that is fully ordered in that way
| T (K) | α at 2.87 Å (0.333) | α at 3.12 Å (0.333) | α at 3.17 Å (0.333) | α at 3.22 Å (0.333) | α at 3.23 Å (0.333) | Strongest wave | Far along a | Far along b | Far along c |
| --- | --- | --- | --- | --- | --- | --- | --- | --- | --- |
| 40000 | 0.030 | 0.040 | 0.000 | −0.002 | 0.018 | 0.044 | 0.05 | 0.05 | 0.05 |
| 16000 | 0.100 | 0.122 | −0.008 | 0.005 | 0.073 | 0.045 | 0.05 | 0.05 | 0.05 |
| 9000 | 0.205 | 0.221 | 0.014 | 0.030 | 0.135 | 0.044 | 0.04 | 0.05 | 0.05 |
| 6000 | 0.320 | 0.346 | 0.059 | 0.081 | 0.232 | 0.044 | 0.05 | 0.05 | 0.04 |
| 4000 | 0.495 | 0.531 | 0.150 | 0.181 | 0.400 | 0.041 | 0.04 | 0.04 | 0.04 |
| 3000 | 0.646 | 0.699 | 0.275 | 0.312 | 0.566 | 0.035 | 0.04 | 0.04 | 0.04 |
| 2400 | 0.778 | 0.802 | 0.391 | 0.421 | 0.714 | 0.029 | 0.03 | 0.03 | 0.03 |
| 2000 | 0.863 | 0.887 | 0.528 | 0.551 | 0.814 | 0.021 | 0.02 | 0.02 | 0.02 |
| 1700 | 0.917 | 0.937 | 0.644 | 0.663 | 0.888 | 0.016 | 0.02 | 0.02 | 0.02 |
| 1541 | 0.941 | 0.958 | 0.715 | 0.728 | 0.919 | 0.012 | 0.01 | 0.01 | 0.01 |
| 1482 | 0.952 | 0.964 | 0.741 | 0.753 | 0.934 | 0.011 | 0.01 | 0.01 | 0.01 |
| 1450 | 0.955 | 0.970 | 0.759 | 0.772 | 0.939 | 0.010 | 0.01 | 0.01 | 0.01 |
| 1363 | 0.968 | 0.978 | 0.796 | 0.805 | 0.955 | 0.008 | 0.01 | 0.01 | 0.01 |
| 1304 | 0.973 | 0.983 | 0.821 | 0.830 | 0.963 | 0.007 | 0.01 | 0.01 | 0.01 |
| 1245 | 0.980 | 0.987 | 0.850 | 0.856 | 0.972 | 0.006 | 0.01 | 0.01 | 0.01 |
| 1200 | 0.985 | 0.991 | 0.868 | 0.874 | 0.979 | 0.005 | 0.01 | 0.01 | 0.01 |
| 1126 | 0.989 | 0.994 | 0.892 | 0.896 | 0.985 | 0.004 | 0.00 | 0.00 | 0.00 |
| 1050 | 0.993 | 0.995 | 0.922 | 0.924 | 0.990 | 0.002 | 0.00 | 0.00 | 0.00 |
| 1008 | 0.995 | 0.997 | 0.935 | 0.937 | 0.992 | 0.002 | 0.00 | 0.00 | 0.00 |
| 948 | 0.997 | 0.998 | 0.958 | 0.959 | 0.996 | 0.001 | 0.00 | 0.00 | 0.00 |
| 900 | 0.998 | 0.999 | 0.972 | 0.973 | 0.998 | 0.001 | 0.00 | 0.00 | 0.00 |
| 780 | 1.000 | 1.000 | 0.993 | 0.994 | 1.000 | 0.000 | 0.00 | 0.00 | 0.00 |
| 680 | 1.000 | 1.000 | 0.999 | 0.999 | 1.000 | 0.000 | 0.00 | 0.00 | 0.00 |
| 600 | 1.000 | 1.000 | 1.000 | 1.000 | 1.000 | 0.000 | 0.00 | 0.00 | 0.00 |
| 520 | 1.000 | 1.000 | 1.000 | 1.000 | 1.000 | 0.000 | 0.00 | 0.00 | 0.00 |
| 450 | 1.000 | 1.000 | 1.000 | 1.000 | 1.000 | 0.000 | 0.00 | 0.00 | 0.00 |
| 390 | 1.000 | 1.000 | 1.000 | 1.000 | 1.000 | 0.000 | 0.00 | 0.00 | 0.00 |
| 340 | 1.000 | 1.000 | 1.000 | 1.000 | 1.000 | 0.000 | 0.00 | 0.00 | 0.00 |
| 300 | 1.000 | 1.000 | 1.000 | 1.000 | 1.000 | 0.000 | 0.00 | 0.00 | 0.00 |
| 260 | 1.000 | 1.000 | 1.000 | 1.000 | 1.000 | 0.000 | 0.00 | 0.00 | 0.00 |
| 225 | 1.000 | 1.000 | 1.000 | 1.000 | 1.000 | 0.000 | 0.00 | 0.00 | 0.00 |
| 195 | 1.000 | 1.000 | 1.000 | 1.000 | 1.000 | 0.000 | 0.00 | 0.00 | 0.00 |
| 170 | 1.000 | 1.000 | 1.000 | 1.000 | 1.000 | 0.000 | 0.00 | 0.00 | 0.00 |
| 145 | 1.000 | 1.000 | 1.000 | 1.000 | 1.000 | 0.000 | 0.00 | 0.00 | 0.00 |
| 125 | 1.000 | 1.000 | 1.000 | 1.000 | 1.000 | 0.000 | 0.00 | 0.00 | 0.00 |
| 105 | 1.000 | 1.000 | 1.000 | 1.000 | 1.000 | 0.000 | 0.00 | 0.00 | 0.00 |
| 90 | 1.000 | 1.000 | 1.000 | 1.000 | 1.000 | 0.000 | 0.00 | 0.00 | 0.00 |
| 75 | 1.000 | 1.000 | 1.000 | 1.000 | 1.000 | 0.000 | 0.00 | 0.00 | 0.00 |
| 62 | 1.000 | 1.000 | 1.000 | 1.000 | 1.000 | 0.000 | 0.00 | 0.00 | 0.00 |
| 50 | 1.000 | 1.000 | 1.000 | 1.000 | 1.000 | 0.000 | 0.00 | 0.00 | 0.00 |
| 40 | 1.000 | 1.000 | 1.000 | 1.000 | 1.000 | 0.000 | 0.00 | 0.00 | 0.00 |

Order of S/Se in those boxes. α is the Warren–Cowley parameter of a shell, with its number of neighbours: negative where unlike neighbours are commoner than by chance. The strongest wave's share of the occupations' variance, and the correlation beyond a quarter of the box along each axis (a root mean square), are near 0 without long-range order. Both leave out the order that comes from each element's preference for kinds of site, which the next table has, so they are also 0 in a crystal that is fully ordered in that way
| T (K) | α at 3.03 Å (0.143) | α at 3.12 Å (0.143) | α at 3.17 Å (0.286) | α at 3.18 Å (0.143) | α at 3.21 Å (0.143) | Strongest wave | Far along a | Far along b | Far along c |
| --- | --- | --- | --- | --- | --- | --- | --- | --- | --- |
| 40000 | 0.001 | 0.003 | −0.002 | 0.017 | 0.014 | 0.035 | 0.03 | 0.03 | 0.03 |
| 16000 | 0.003 | 0.022 | 0.002 | 0.012 | 0.023 | 0.035 | 0.03 | 0.03 | 0.03 |
| 9000 | 0.030 | 0.027 | −0.005 | 0.030 | 0.057 | 0.035 | 0.03 | 0.03 | 0.03 |
| 6000 | 0.055 | 0.055 | 0.003 | 0.045 | 0.084 | 0.035 | 0.03 | 0.03 | 0.03 |
| 4000 | 0.085 | 0.087 | 0.005 | 0.080 | 0.130 | 0.034 | 0.03 | 0.03 | 0.03 |
| 3000 | 0.135 | 0.139 | −0.005 | 0.124 | 0.189 | 0.033 | 0.03 | 0.03 | 0.03 |
| 2400 | 0.202 | 0.175 | −0.011 | 0.177 | 0.266 | 0.031 | 0.03 | 0.03 | 0.03 |
| 2000 | 0.257 | 0.226 | −0.027 | 0.224 | 0.337 | 0.030 | 0.03 | 0.03 | 0.03 |
| 1700 | 0.314 | 0.274 | −0.041 | 0.269 | 0.418 | 0.028 | 0.03 | 0.02 | 0.02 |
| 1541 | 0.363 | 0.314 | −0.049 | 0.305 | 0.469 | 0.027 | 0.02 | 0.02 | 0.02 |
| 1482 | 0.384 | 0.333 | −0.050 | 0.320 | 0.489 | 0.027 | 0.02 | 0.02 | 0.02 |
| 1450 | 0.390 | 0.340 | −0.051 | 0.337 | 0.502 | 0.026 | 0.02 | 0.02 | 0.02 |
| 1363 | 0.422 | 0.367 | −0.059 | 0.361 | 0.540 | 0.026 | 0.02 | 0.02 | 0.02 |
| 1304 | 0.451 | 0.382 | −0.062 | 0.375 | 0.562 | 0.025 | 0.02 | 0.02 | 0.02 |
| 1245 | 0.476 | 0.410 | −0.068 | 0.402 | 0.590 | 0.024 | 0.02 | 0.02 | 0.02 |
| 1200 | 0.498 | 0.426 | −0.075 | 0.418 | 0.611 | 0.024 | 0.02 | 0.02 | 0.02 |
| 1126 | 0.536 | 0.457 | −0.080 | 0.446 | 0.647 | 0.023 | 0.02 | 0.02 | 0.02 |
| 1050 | 0.581 | 0.494 | −0.083 | 0.489 | 0.692 | 0.022 | 0.02 | 0.02 | 0.02 |
| 1008 | 0.609 | 0.519 | −0.089 | 0.512 | 0.714 | 0.021 | 0.02 | 0.02 | 0.02 |
| 948 | 0.645 | 0.549 | −0.093 | 0.543 | 0.747 | 0.020 | 0.02 | 0.02 | 0.02 |
| 900 | 0.676 | 0.576 | −0.097 | 0.574 | 0.780 | 0.019 | 0.02 | 0.02 | 0.02 |
| 780 | 0.760 | 0.665 | −0.096 | 0.660 | 0.850 | 0.017 | 0.02 | 0.02 | 0.02 |
| 680 | 0.834 | 0.746 | −0.087 | 0.741 | 0.905 | 0.015 | 0.01 | 0.02 | 0.01 |
| 600 | 0.887 | 0.810 | −0.077 | 0.806 | 0.941 | 0.014 | 0.01 | 0.01 | 0.01 |
| 520 | 0.934 | 0.877 | −0.060 | 0.874 | 0.970 | 0.013 | 0.01 | 0.01 | 0.01 |
| 450 | 0.966 | 0.925 | −0.047 | 0.923 | 0.986 | 0.011 | 0.01 | 0.01 | 0.01 |
| 390 | 0.986 | 0.963 | −0.032 | 0.963 | 0.996 | 0.011 | 0.01 | 0.01 | 0.01 |
| 340 | 0.995 | 0.982 | −0.024 | 0.981 | 0.999 | 0.010 | 0.01 | 0.01 | 0.01 |
| 300 | 0.998 | 0.992 | −0.022 | 0.992 | 1.000 | 0.010 | 0.01 | 0.01 | 0.01 |
| 260 | 1.000 | 0.997 | −0.021 | 0.997 | 1.000 | 0.009 | 0.01 | 0.01 | 0.01 |
| 225 | 1.000 | 1.000 | −0.020 | 1.000 | 1.000 | 0.008 | 0.01 | 0.01 | 0.01 |
| 195 | 1.000 | 1.000 | −0.021 | 1.000 | 1.000 | 0.007 | 0.01 | 0.01 | 0.01 |
| 170 | 1.000 | 1.000 | −0.021 | 1.000 | 1.000 | 0.006 | 0.01 | 0.01 | 0.01 |
| 145 | 1.000 | 1.000 | −0.021 | 1.000 | 1.000 | 0.005 | 0.01 | 0.01 | 0.01 |
| 125 | 1.000 | 1.000 | −0.021 | 1.000 | 1.000 | 0.004 | 0.00 | 0.00 | 0.00 |
| 105 | 1.000 | 1.000 | −0.021 | 1.000 | 1.000 | 0.002 | 0.00 | 0.00 | 0.00 |
| 90 | 1.000 | 1.000 | −0.021 | 1.000 | 1.000 | 0.001 | 0.00 | 0.00 | 0.00 |
| 75 | 1.000 | 1.000 | −0.021 | 1.000 | 1.000 | 0.001 | 0.00 | 0.00 | 0.00 |
| 62 | 1.000 | 1.000 | −0.021 | 1.000 | 1.000 | 0.000 | 0.00 | 0.00 | 0.00 |
| 50 | 1.000 | 1.000 | −0.021 | 1.000 | 1.000 | 0.000 | 0.00 | 0.00 | 0.00 |
| 40 | 1.000 | 1.000 | −0.021 | 1.000 | 1.000 | 0.000 | 0.00 | 0.00 | 0.00 |

The three sizes side by side, as 4×2×2 / 4×4×2 / 6×4×4 cells, with about 2667 / 2014 / 222 kept sweeps at each temperature. A larger box whose energy stays above a smaller one's may have fallen out of equilibrium, and its entropy is then too high
| T (K) | Energy (meV/atom) | Heat capacity (k per shared site) | Strongest wave of B/Al |
| --- | --- | --- | --- |
| 40000 | 53.80 / 53.77 / 53.78 | 0.00 / 0.00 / 0.00 | 0.19 / 0.11 / 0.04 |
| 16000 | 51.10 / 51.18 / 51.21 | 0.00 / 0.00 / 0.00 | 0.19 / 0.11 / 0.04 |
| 9000 | 47.53 / 47.61 / 47.63 | 0.02 / 0.02 / 0.02 | 0.18 / 0.11 / 0.04 |
| 6000 | 43.40 / 43.42 / 43.43 | 0.04 / 0.04 / 0.04 | 0.18 / 0.11 / 0.04 |
| 4000 | 37.08 / 37.12 / 37.32 | 0.08 / 0.08 / 0.08 | 0.16 / 0.10 / 0.04 |
| 3000 | 31.42 / 31.54 / 31.57 | 0.13 / 0.12 / 0.12 | 0.13 / 0.08 / 0.04 |
| 2400 | 26.52 / 26.71 / 26.78 | 0.16 / 0.16 / 0.15 | 0.10 / 0.07 / 0.03 |
| 2000 | 22.43 / 22.63 / 22.73 | 0.20 / 0.19 / 0.19 | 0.07 / 0.05 / 0.02 |
| 1700 | 18.82 / 19.03 / 19.21 | 0.22 / 0.21 / 0.21 | 0.04 / 0.03 / 0.02 |
| 1541 | 16.83 / 17.04 / 17.21 | 0.23 / 0.23 / 0.22 | 0.03 / 0.02 / 0.01 |
| 1482 | 15.94 / 16.23 / 16.45 | 0.24 / 0.23 / 0.23 | 0.02 / 0.02 / 0.01 |
| 1450 | 15.46 / 15.83 / 15.96 | 0.24 / 0.23 / 0.24 | 0.02 / 0.02 / 0.01 |
| 1363 | 14.36 / 14.62 / 14.78 | 0.24 / 0.24 / 0.24 | 0.02 / 0.01 / 0.01 |
| 1304 | 13.45 / 13.78 / 13.96 | 0.24 / 0.25 / 0.24 | 0.01 / 0.01 / 0.01 |
| 1245 | 12.61 / 12.93 / 13.10 | 0.25 / 0.25 / 0.24 | 0.01 / 0.01 / 0.01 |
| 1200 | 12.02 / 12.29 / 12.43 | 0.25 / 0.25 / 0.25 | 0.01 / 0.01 / 0.00 |
| 1126 | 10.92 / 11.22 / 11.40 | 0.25 / 0.26 / 0.26 | 0.00 / 0.00 / 0.00 |
| 1050 | 9.91 / 10.08 / 10.29 | 0.25 / 0.26 / 0.26 | 0.00 / 0.00 / 0.00 |
| 1008 | 9.27 / 9.48 / 9.66 | 0.24 / 0.26 / 0.25 | 0.00 / 0.00 / 0.00 |
| 948 | 8.41 / 8.61 / 8.74 | 0.23 / 0.25 / 0.25 | 0.00 / 0.00 / 0.00 |
| 900 | 7.79 / 7.89 / 8.00 | 0.25 / 0.25 / 0.26 | 0.00 / 0.00 / 0.00 |
| 780 | 6.16 / 6.21 / 6.23 | 0.23 / 0.24 / 0.23 | 0.00 / 0.00 / 0.00 |
| 680 | 4.83 / 4.86 / 4.87 | 0.23 / 0.23 / 0.22 | 0.00 / 0.00 / 0.00 |
| 600 | 3.83 / 3.84 / 3.88 | 0.20 / 0.21 / 0.21 | 0.00 / 0.00 / 0.00 |
| 520 | 2.93 / 2.94 / 2.97 | 0.17 / 0.17 / 0.17 | 0.00 / 0.00 / 0.00 |
| 450 | 2.30 / 2.32 / 2.33 | 0.14 / 0.14 / 0.15 | 0.00 / 0.00 / 0.00 |
| 390 | 1.88 / 1.90 / 1.91 | 0.10 / 0.11 / 0.11 | 0.00 / 0.00 / 0.00 |
| 340 | 1.62 / 1.62 / 1.63 | 0.08 / 0.08 / 0.08 | 0.00 / 0.00 / 0.00 |
| 300 | 1.44 / 1.45 / 1.46 | 0.07 / 0.07 / 0.07 | 0.00 / 0.00 / 0.00 |
| 260 | 1.29 / 1.30 / 1.30 | 0.07 / 0.07 / 0.07 | 0.00 / 0.00 / 0.00 |
| 225 | 1.15 / 1.17 / 1.17 | 0.06 / 0.06 / 0.06 | 0.00 / 0.00 / 0.00 |
| 195 | 1.05 / 1.06 / 1.06 | 0.07 / 0.07 / 0.07 | 0.00 / 0.00 / 0.00 |
| 170 | 0.94 / 0.95 / 0.96 | 0.07 / 0.07 / 0.07 | 0.00 / 0.00 / 0.00 |
| 145 | 0.84 / 0.85 / 0.86 | 0.07 / 0.07 / 0.06 | 0.00 / 0.00 / 0.00 |
| 125 | 0.76 / 0.77 / 0.78 | 0.07 / 0.07 / 0.07 | 0.00 / 0.00 / 0.00 |
| 105 | 0.68 / 0.70 / 0.71 | 0.06 / 0.07 / 0.06 | 0.00 / 0.00 / 0.00 |
| 90 | 0.63 / 0.65 / 0.66 | 0.05 / 0.05 / 0.03 | 0.00 / 0.00 / 0.00 |
| 75 | 0.60 / 0.60 / 0.62 | 0.03 / 0.04 / 0.02 | 0.00 / 0.00 / 0.00 |
| 62 | 0.58 / 0.58 / 0.60 | 0.00 / 0.02 / 0.02 | 0.00 / 0.00 / 0.00 |
| 50 | 0.58 / 0.58 / 0.58 | 0.00 / 0.01 / 0.00 | 0.00 / 0.00 / 0.00 |
| 40 | 0.58 / 0.58 / 0.58 | 0.00 / 0.00 / 0.00 | 0.00 / 0.00 / 0.00 |
